# Phonons of F2-1 in DFT: Be6Si2SeCl24

Calculated with VASP (r²SCAN+rVV10) and phonopy.

## The displacements

| Run | Atom | Displacement (Å) | Energy above the undisplaced cell (meV) | Restoring force over displacement (eV/Å²) | Electronic steps |
| --- | --- | --- | --- | --- | --- |
| 1 | Be 1 | 0.0085 −0.0181 0.0000 | 1.50 | 7.572 | 11 |
| 2 | Be 1 | −0.0200 −0.0000 −0.0000 | 1.75 | 8.776 | 11 |
| 3 | Be 1 | −0.0008 −0.0044 −0.0195 | 2.22 | 11.200 | 11 |
| 4 | Be 3 | 0.0085 −0.0181 0.0000 | 1.64 | 7.538 | 11 |
| 5 | Be 3 | −0.0200 −0.0000 −0.0000 | 1.70 | 8.452 | 11 |
| 6 | Be 3 | −0.0008 −0.0044 −0.0195 | 2.28 | 11.038 | 11 |
| 7 | Be 5 | 0.0085 −0.0181 0.0000 | 1.66 | 7.752 | 11 |
| 8 | Be 5 | −0.0200 −0.0000 −0.0000 | 1.69 | 8.801 | 11 |
| 9 | Be 5 | −0.0008 −0.0044 −0.0195 | 2.19 | 11.296 | 11 |
| 10 | Be 7 | 0.0085 −0.0181 0.0000 | 1.56 | 7.675 | 11 |
| 11 | Be 7 | −0.0200 −0.0000 −0.0000 | 1.62 | 8.093 | 11 |
| 12 | Be 7 | −0.0008 −0.0044 −0.0195 | 2.25 | 11.050 | 11 |
| 13 | Be 9 | 0.0085 −0.0181 0.0000 | 1.55 | 7.726 | 11 |
| 14 | Be 9 | −0.0200 −0.0000 −0.0000 | 1.75 | 8.661 | 11 |
| 15 | Be 9 | −0.0008 −0.0044 −0.0195 | 2.29 | 11.392 | 11 |
| 16 | Be 11 | 0.0085 −0.0181 0.0000 | 1.54 | 7.698 | 11 |
| 17 | Be 11 | −0.0200 −0.0000 −0.0000 | 1.66 | 8.168 | 11 |
| 18 | Be 11 | −0.0008 −0.0044 −0.0195 | 2.24 | 11.075 | 11 |
| 19 | Si 13 | 0.0085 −0.0181 0.0000 | 5.08 | 25.427 | 11 |
| 20 | Si 13 | −0.0200 −0.0000 −0.0000 | 5.03 | 25.055 | 11 |
| 21 | Si 13 | −0.0008 −0.0044 −0.0195 | 4.98 | 24.963 | 11 |
| 22 | Si 15 | 0.0085 −0.0181 0.0000 | 5.02 | 25.299 | 11 |
| 23 | Si 15 | −0.0200 −0.0000 −0.0000 | 5.07 | 25.362 | 11 |
| 24 | Si 15 | −0.0008 −0.0044 −0.0195 | 4.81 | 24.252 | 11 |
| 25 | Cl 17 | 0.0085 −0.0181 0.0000 | 1.32 | 6.901 | 11 |
| 26 | Cl 17 | −0.0200 −0.0000 −0.0000 | 0.66 | 3.769 | 11 |
| 27 | Cl 17 | −0.0008 −0.0044 −0.0195 | 1.20 | 6.456 | 11 |
| 28 | Cl 19 | 0.0085 −0.0181 0.0000 | 1.43 | 6.539 | 11 |
| 29 | Cl 19 | −0.0200 −0.0000 −0.0000 | 0.73 | 3.768 | 11 |
| 30 | Cl 19 | −0.0008 −0.0044 −0.0195 | 1.16 | 6.151 | 11 |
| 31 | Cl 21 | 0.0085 −0.0181 0.0000 | 1.29 | 6.789 | 11 |
| 32 | Cl 21 | −0.0200 −0.0000 −0.0000 | 2.04 | 9.559 | 11 |
| 33 | Cl 21 | −0.0008 −0.0044 −0.0195 | 1.41 | 7.740 | 11 |
| 34 | Cl 23 | 0.0085 −0.0181 0.0000 | 1.48 | 6.743 | 11 |
| 35 | Cl 23 | −0.0200 −0.0000 −0.0000 | 1.96 | 10.451 | 11 |
| 36 | Cl 23 | −0.0008 −0.0044 −0.0195 | 1.56 | 7.194 | 11 |
| 37 | Cl 25 | 0.0085 −0.0181 0.0000 | 0.28 | 1.450 | 11 |
| 38 | Cl 25 | −0.0200 −0.0000 −0.0000 | 1.33 | 6.000 | 11 |
| 39 | Cl 25 | −0.0008 −0.0044 −0.0195 | 0.42 | 2.054 | 11 |
| 40 | Cl 27 | 0.0085 −0.0181 0.0000 | 1.47 | 7.628 | 11 |
| 41 | Cl 27 | −0.0200 −0.0000 −0.0000 | 1.14 | 5.703 | 11 |
| 42 | Cl 27 | −0.0008 −0.0044 −0.0195 | 2.90 | 14.929 | 11 |
| 43 | Cl 29 | 0.0085 −0.0181 0.0000 | 2.86 | 12.250 | 11 |
| 44 | Cl 29 | −0.0200 −0.0000 −0.0000 | 0.40 | 4.122 | 11 |
| 45 | Cl 29 | −0.0008 −0.0044 −0.0195 | 0.46 | 2.634 | 11 |
| 46 | Cl 31 | 0.0085 −0.0181 0.0000 | 1.63 | 8.403 | 11 |
| 47 | Cl 31 | −0.0200 −0.0000 −0.0000 | 0.44 | 2.252 | 11 |
| 48 | Cl 31 | −0.0008 −0.0044 −0.0195 | 1.78 | 8.544 | 11 |
| 49 | Cl 33 | 0.0085 −0.0181 0.0000 | 1.11 | 6.705 | 11 |
| 50 | Cl 33 | −0.0200 −0.0000 −0.0000 | 0.92 | 3.620 | 11 |
| 51 | Cl 33 | −0.0008 −0.0044 −0.0195 | 1.19 | 6.484 | 11 |
| 52 | Cl 35 | 0.0085 −0.0181 0.0000 | 1.13 | 6.109 | 11 |
| 53 | Cl 35 | −0.0200 −0.0000 −0.0000 | 0.74 | 3.758 | 11 |
| 54 | Cl 35 | −0.0008 −0.0044 −0.0195 | 1.17 | 6.051 | 11 |
| 55 | Cl 37 | 0.0085 −0.0181 0.0000 | 1.26 | 7.039 | 11 |
| 56 | Cl 37 | −0.0200 −0.0000 −0.0000 | 2.00 | 9.643 | 11 |
| 57 | Cl 37 | −0.0008 −0.0044 −0.0195 | 1.40 | 7.446 | 11 |
| 58 | Cl 39 | 0.0085 −0.0181 0.0000 | 1.51 | 7.134 | 11 |
| 59 | Cl 39 | −0.0200 −0.0000 −0.0000 | 1.96 | 10.004 | 11 |
| 60 | Cl 39 | −0.0008 −0.0044 −0.0195 | 1.60 | 7.386 | 11 |
| 61 | Cl 41 | 0.0085 −0.0181 0.0000 | 1.72 | 8.151 | 11 |
| 62 | Cl 41 | −0.0200 −0.0000 −0.0000 | 1.21 | 5.610 | 11 |
| 63 | Cl 41 | −0.0008 −0.0044 −0.0195 | 1.23 | 5.728 | 11 |
| 64 | Cl 43 | 0.0085 −0.0181 0.0000 | 0.25 | 1.453 | 11 |
| 65 | Cl 43 | −0.0200 −0.0000 −0.0000 | 0.96 | 4.713 | 11 |
| 66 | Cl 43 | −0.0008 −0.0044 −0.0195 | 0.56 | 2.458 | 11 |
| 67 | Cl 45 | 0.0085 −0.0181 0.0000 | 1.37 | 7.446 | 11 |
| 68 | Cl 45 | −0.0200 −0.0000 −0.0000 | 1.36 | 6.355 | 11 |
| 69 | Cl 45 | −0.0008 −0.0044 −0.0195 | 2.69 | 13.446 | 11 |
| 70 | Cl 47 | 0.0085 −0.0181 0.0000 | 0.07 | 1.763 | 11 |
| 71 | Cl 47 | −0.0200 −0.0000 −0.0000 | 0.93 | 3.792 | 11 |
| 72 | Cl 47 | −0.0008 −0.0044 −0.0195 | 2.39 | 12.420 | 11 |
| 73 | Cl 49 | 0.0085 −0.0181 0.0000 | 1.18 | 6.547 | 11 |
| 74 | Cl 49 | −0.0200 −0.0000 −0.0000 | 0.70 | 3.723 | 11 |
| 75 | Cl 49 | −0.0008 −0.0044 −0.0195 | 1.15 | 6.257 | 11 |
| 76 | Cl 51 | 0.0085 −0.0181 0.0000 | 1.38 | 6.555 | 11 |
| 77 | Cl 51 | −0.0200 −0.0000 −0.0000 | 0.79 | 3.783 | 11 |
| 78 | Cl 51 | −0.0008 −0.0044 −0.0195 | 1.28 | 6.485 | 11 |
| 79 | Cl 53 | 0.0085 −0.0181 0.0000 | 1.28 | 6.891 | 11 |
| 80 | Cl 53 | −0.0200 −0.0000 −0.0000 | 1.96 | 9.403 | 11 |
| 81 | Cl 53 | −0.0008 −0.0044 −0.0195 | 1.45 | 7.544 | 11 |
| 82 | Cl 55 | 0.0085 −0.0181 0.0000 | 1.46 | 6.847 | 11 |
| 83 | Cl 55 | −0.0200 −0.0000 −0.0000 | 1.90 | 9.975 | 11 |
| 84 | Cl 55 | −0.0008 −0.0044 −0.0195 | 1.49 | 7.156 | 11 |
| 85 | Cl 57 | 0.0085 −0.0181 0.0000 | 1.75 | 7.959 | 11 |
| 86 | Cl 57 | −0.0200 −0.0000 −0.0000 | 1.21 | 5.718 | 11 |
| 87 | Cl 57 | −0.0008 −0.0044 −0.0195 | 1.18 | 5.436 | 11 |
| 88 | Cl 59 | 0.0085 −0.0181 0.0000 | 1.68 | 8.527 | 11 |
| 89 | Cl 59 | −0.0200 −0.0000 −0.0000 | 0.34 | 2.264 | 11 |
| 90 | Cl 59 | −0.0008 −0.0044 −0.0195 | 1.74 | 8.453 | 11 |
| 91 | Cl 61 | 0.0085 −0.0181 0.0000 | 1.56 | 7.705 | 11 |
| 92 | Cl 61 | −0.0200 −0.0000 −0.0000 | 3.68 | 18.886 | 11 |
| 93 | Cl 61 | −0.0008 −0.0044 −0.0195 | 0.61 | 2.887 | 11 |
| 94 | Cl 63 | 0.0085 −0.0181 0.0000 | 1.51 | 7.605 | 11 |
| 95 | Cl 63 | −0.0200 −0.0000 −0.0000 | 3.86 | 19.299 | 11 |
| 96 | Cl 63 | −0.0008 −0.0044 −0.0195 | 0.63 | 3.215 | 11 |
| 97 | Se 65 | 0.0085 −0.0181 0.0000 | 3.28 | 16.139 | 11 |
| 98 | Se 65 | −0.0200 −0.0000 −0.0000 | 2.72 | 13.753 | 11 |
| 99 | Se 65 | −0.0008 −0.0044 −0.0195 | 3.27 | 15.124 | 11 |
| 100 | Be 1 | −0.0085 0.0181 −0.0000 | 1.52 | 7.558 | 11 |
| 101 | Be 1 | 0.0200 0.0000 0.0000 | 1.65 | 8.262 | 11 |
| 102 | Be 1 | 0.0008 0.0044 0.0195 | 2.21 | 10.985 | 11 |
| 103 | Be 3 | −0.0085 0.0181 −0.0000 | 1.38 | 7.534 | 11 |
| 104 | Be 3 | 0.0200 0.0000 0.0000 | 1.79 | 8.994 | 11 |
| 105 | Be 3 | 0.0008 0.0044 0.0195 | 2.17 | 11.243 | 11 |
| 106 | Be 5 | −0.0085 0.0181 −0.0000 | 1.44 | 7.760 | 11 |
| 107 | Be 5 | 0.0200 0.0000 0.0000 | 1.72 | 8.281 | 11 |
| 108 | Be 5 | 0.0008 0.0044 0.0195 | 2.28 | 11.087 | 11 |
| 109 | Be 7 | −0.0085 0.0181 −0.0000 | 1.51 | 7.676 | 11 |
| 110 | Be 7 | 0.0200 0.0000 0.0000 | 1.72 | 8.585 | 11 |
| 111 | Be 7 | 0.0008 0.0044 0.0195 | 2.21 | 11.247 | 11 |
| 112 | Be 9 | −0.0085 0.0181 −0.0000 | 1.53 | 7.727 | 11 |
| 113 | Be 9 | 0.0200 0.0000 0.0000 | 1.61 | 8.158 | 11 |
| 114 | Be 9 | 0.0008 0.0044 0.0195 | 2.22 | 11.194 | 11 |
| 115 | Be 11 | −0.0085 0.0181 −0.0000 | 1.54 | 7.701 | 11 |
| 116 | Be 11 | 0.0200 0.0000 0.0000 | 1.70 | 8.671 | 11 |
| 117 | Be 11 | 0.0008 0.0044 0.0195 | 2.22 | 11.276 | 11 |
| 118 | Si 13 | −0.0085 0.0181 −0.0000 | 5.10 | 25.440 | 11 |
| 119 | Si 13 | 0.0200 0.0000 0.0000 | 5.30 | 26.574 | 11 |
| 120 | Si 13 | 0.0008 0.0044 0.0195 | 5.13 | 25.601 | 11 |
| 121 | Si 15 | −0.0085 0.0181 −0.0000 | 5.11 | 25.324 | 11 |
| 122 | Si 15 | 0.0200 0.0000 0.0000 | 5.37 | 26.855 | 11 |
| 123 | Si 15 | 0.0008 0.0044 0.0195 | 4.99 | 24.768 | 11 |
| 124 | Cl 17 | −0.0085 0.0181 −0.0000 | 1.43 | 6.840 | 11 |
| 125 | Cl 17 | 0.0200 0.0000 0.0000 | 0.84 | 3.727 | 11 |
| 126 | Cl 17 | 0.0008 0.0044 0.0195 | 1.42 | 6.659 | 11 |
| 127 | Cl 19 | −0.0085 0.0181 −0.0000 | 1.21 | 6.652 | 11 |
| 128 | Cl 19 | 0.0200 0.0000 0.0000 | 0.78 | 3.797 | 11 |
| 129 | Cl 19 | 0.0008 0.0044 0.0195 | 1.28 | 6.078 | 11 |
| 130 | Cl 21 | −0.0085 0.0181 −0.0000 | 1.41 | 6.701 | 11 |
| 131 | Cl 21 | 0.0200 0.0000 0.0000 | 1.88 | 10.053 | 11 |
| 132 | Cl 21 | 0.0008 0.0044 0.0195 | 1.61 | 7.320 | 11 |
| 133 | Cl 23 | −0.0085 0.0181 −0.0000 | 1.24 | 6.845 | 11 |
| 134 | Cl 23 | 0.0200 0.0000 0.0000 | 2.10 | 9.854 | 11 |
| 135 | Cl 23 | 0.0008 0.0044 0.0195 | 1.38 | 7.529 | 11 |
| 136 | Cl 25 | −0.0085 0.0181 −0.0000 | 0.31 | 1.461 | 11 |
| 137 | Cl 25 | 0.0200 0.0000 0.0000 | 1.14 | 6.388 | 11 |
| 138 | Cl 25 | 0.0008 0.0044 0.0195 | 0.40 | 2.082 | 11 |
| 139 | Cl 27 | −0.0085 0.0181 −0.0000 | 1.56 | 7.518 | 11 |
| 140 | Cl 27 | 0.0200 0.0000 0.0000 | 1.15 | 5.732 | 11 |
| 141 | Cl 27 | 0.0008 0.0044 0.0195 | 2.90 | 14.038 | 11 |
| 142 | Cl 29 | −0.0085 0.0181 −0.0000 | 2.30 | 13.587 | 11 |
| 143 | Cl 29 | 0.0200 0.0000 0.0000 | 1.24 | 4.072 | 11 |
| 144 | Cl 29 | 0.0008 0.0044 0.0195 | 0.59 | 2.573 | 11 |
| 145 | Cl 31 | −0.0085 0.0181 −0.0000 | 1.69 | 8.187 | 11 |
| 146 | Cl 31 | 0.0200 0.0000 0.0000 | 0.47 | 2.272 | 11 |
| 147 | Cl 31 | 0.0008 0.0044 0.0195 | 1.70 | 8.866 | 11 |
| 148 | Cl 33 | −0.0085 0.0181 −0.0000 | 1.55 | 6.640 | 11 |
| 149 | Cl 33 | 0.0200 0.0000 0.0000 | 0.52 | 3.617 | 11 |
| 150 | Cl 33 | 0.0008 0.0044 0.0195 | 1.41 | 6.563 | 11 |
| 151 | Cl 35 | −0.0085 0.0181 −0.0000 | 1.33 | 6.212 | 11 |
| 152 | Cl 35 | 0.0200 0.0000 0.0000 | 0.75 | 3.738 | 11 |
| 153 | Cl 35 | 0.0008 0.0044 0.0195 | 1.22 | 5.949 | 11 |
| 154 | Cl 37 | −0.0085 0.0181 −0.0000 | 1.53 | 6.949 | 11 |
| 155 | Cl 37 | 0.0200 0.0000 0.0000 | 1.96 | 10.152 | 11 |
| 156 | Cl 37 | 0.0008 0.0044 0.0195 | 1.50 | 7.100 | 11 |
| 157 | Cl 39 | −0.0085 0.0181 −0.0000 | 1.37 | 7.266 | 11 |
| 158 | Cl 39 | 0.0200 0.0000 0.0000 | 1.94 | 9.500 | 11 |
| 159 | Cl 39 | 0.0008 0.0044 0.0195 | 1.45 | 7.823 | 11 |
| 160 | Cl 41 | −0.0085 0.0181 −0.0000 | 1.57 | 8.280 | 11 |
| 161 | Cl 41 | 0.0200 0.0000 0.0000 | 1.04 | 5.608 | 11 |
| 162 | Cl 41 | 0.0008 0.0044 0.0195 | 1.05 | 5.663 | 11 |
| 163 | Cl 43 | −0.0085 0.0181 −0.0000 | 0.34 | 1.490 | 11 |
| 164 | Cl 43 | 0.0200 0.0000 0.0000 | 0.88 | 4.463 | 11 |
| 165 | Cl 43 | 0.0008 0.0044 0.0195 | 0.41 | 2.387 | 11 |
| 166 | Cl 45 | −0.0085 0.0181 −0.0000 | 1.58 | 7.267 | 11 |
| 167 | Cl 45 | 0.0200 0.0000 0.0000 | 1.20 | 6.458 | 11 |
| 168 | Cl 45 | 0.0008 0.0044 0.0195 | 2.52 | 12.639 | 11 |
| 169 | Cl 47 | −0.0085 0.0181 −0.0000 | 0.64 | 1.790 | 11 |
| 170 | Cl 47 | 0.0200 0.0000 0.0000 | 0.58 | 3.743 | 11 |
| 171 | Cl 47 | 0.0008 0.0044 0.0195 | 2.34 | 11.264 | 11 |
| 172 | Cl 49 | −0.0085 0.0181 −0.0000 | 1.41 | 6.439 | 11 |
| 173 | Cl 49 | 0.0200 0.0000 0.0000 | 0.78 | 3.654 | 11 |
| 174 | Cl 49 | 0.0008 0.0044 0.0195 | 1.37 | 6.359 | 11 |
| 175 | Cl 51 | −0.0085 0.0181 −0.0000 | 1.25 | 6.612 | 11 |
| 176 | Cl 51 | 0.0200 0.0000 0.0000 | 0.72 | 3.800 | 11 |
| 177 | Cl 51 | 0.0008 0.0044 0.0195 | 1.30 | 6.435 | 11 |
| 178 | Cl 53 | −0.0085 0.0181 −0.0000 | 1.44 | 6.742 | 11 |
| 179 | Cl 53 | 0.0200 0.0000 0.0000 | 1.90 | 9.963 | 11 |
| 180 | Cl 53 | 0.0008 0.0044 0.0195 | 1.48 | 7.154 | 11 |
| 181 | Cl 55 | −0.0085 0.0181 −0.0000 | 1.29 | 6.953 | 11 |
| 182 | Cl 55 | 0.0200 0.0000 0.0000 | 1.97 | 9.439 | 11 |
| 183 | Cl 55 | 0.0008 0.0044 0.0195 | 1.46 | 7.637 | 11 |
| 184 | Cl 57 | −0.0085 0.0181 −0.0000 | 1.48 | 8.193 | 11 |
| 185 | Cl 57 | 0.0200 0.0000 0.0000 | 1.09 | 5.780 | 11 |
| 186 | Cl 57 | 0.0008 0.0044 0.0195 | 0.99 | 5.452 | 11 |
| 187 | Cl 59 | −0.0085 0.0181 −0.0000 | 1.68 | 8.297 | 11 |
| 188 | Cl 59 | 0.0200 0.0000 0.0000 | 0.56 | 2.214 | 11 |
| 189 | Cl 59 | 0.0008 0.0044 0.0195 | 1.71 | 8.766 | 11 |
| 190 | Cl 61 | −0.0085 0.0181 −0.0000 | 1.55 | 7.833 | 11 |
| 191 | Cl 61 | 0.0200 0.0000 0.0000 | 3.56 | 17.310 | 11 |
| 192 | Cl 61 | 0.0008 0.0044 0.0195 | 0.58 | 3.032 | 11 |
| 193 | Cl 63 | −0.0085 0.0181 −0.0000 | 1.57 | 7.750 | 11 |
| 194 | Cl 63 | 0.0200 0.0000 0.0000 | 3.54 | 17.696 | 11 |
| 195 | Cl 63 | 0.0008 0.0044 0.0195 | 0.68 | 3.356 | 11 |
| 196 | Se 65 | −0.0085 0.0181 −0.0000 | 2.92 | 14.889 | 11 |
| 197 | Se 65 | 0.0200 0.0000 0.0000 | 2.78 | 13.723 | 11 |
| 198 | Se 65 | 0.0008 0.0044 0.0195 | 2.98 | 16.138 | 11 |

## The run that the report quotes

```
DAV:   5    -0.484714656242E+03    0.44170E-03   -0.27795E-03   624   0.105E-01    0.181E-01
DAV:   6    -0.484714651374E+03    0.48674E-05   -0.75630E-04   624   0.559E-02    0.624E-02
DAV:   7    -0.484714635338E+03    0.16037E-04   -0.15539E-04   624   0.326E-02    0.258E-02
DAV:   8    -0.484714631881E+03    0.34566E-05   -0.77219E-05   600   0.192E-02    0.198E-02
DAV:   9    -0.484714627477E+03    0.44036E-05   -0.12058E-05   592   0.872E-03    0.865E-03
DAV:  10    -0.484714625103E+03    0.23747E-05   -0.27754E-06   440   0.563E-03    0.317E-03
DAV:  11    -0.484714624451E+03    0.65125E-06   -0.30139E-06   376   0.392E-03
   1 F= -.48471462E+03 E0= -.48471462E+03  d E =-.283688E-24
```

```
  FREE ENERGIE OF THE ION-ELECTRON SYSTEM (eV)
  ---------------------------------------------------
  free  energy   TOTEN  =      -484.71462445 eV

  energy  without entropy=     -484.71462445  energy(sigma->0) =     -484.71462445
 POSITION                                       TOTAL-FORCE (eV/Angst)
 -----------------------------------------------------------------------------------
     -4.48202     -5.06709     -1.59596         0.000657     -0.000056     -0.000595
      1.64667     -5.05388     -1.59351         0.000809     -0.000287     -0.000304
     -5.60465     -5.58819     -3.88883        -0.001145      0.008410     -0.000815
      0.52403     -5.57499     -3.88637        -0.000894      0.004934      0.004078
     -6.74226     -6.15097     -6.20742        -0.000049      0.007108     -0.004084
     -0.61357     -6.13776     -6.20497        -0.001109      0.001069     -0.003213
     -1.72607     -6.66662     -8.50268        -0.001291     -0.004268      0.000457
     -7.85476     -6.67982     -8.50513         0.003384      0.005116      0.003663
     -2.82415     -7.18133    -10.81252        -0.002226     -0.001004      0.001463
     -8.95284     -7.19453    -10.81497         0.001790      0.004206     -0.002321
     -3.93649     -7.69113    -13.12442        -0.000380      0.000679      0.002368
    -10.06518     -7.70433    -13.12687         0.000318     -0.000144      0.000798
     -6.24103     -3.02580    -13.29376        -0.002082     -0.000263      0.002423
    -12.36972     -3.03900    -13.29621         0.001976     -0.005290     -0.008000
     -3.97718     -2.00698     -8.68117        -0.539475     -0.004751     -0.022445
    -10.12587     -2.02022     -8.68363         0.013497     -0.002497     -0.002121
     -3.47422     -3.43458     -0.95586        -0.004396     -0.004502     -0.003892
     -9.60291     -3.44778     -0.95832        -0.004497     -0.004498     -0.003599
     -4.94086     -9.33801    -13.76257        -0.001327      0.004943     -0.004375
      1.18782     -9.32481    -13.76011        -0.001217      0.005502     -0.004326
     -6.39110     -4.74975     -2.21985         0.005297     -0.000851     -0.005904
     -0.26241     -4.73655     -2.21740         0.005415     -0.000745     -0.006925
     -3.70569     -5.91391     -3.27633        -0.004307      0.004115      0.005140
     -9.83438     -5.92711     -3.27879        -0.005064      0.004515      0.004299
     -5.31468     -1.53590     -3.39481         0.008393      0.003083      0.000097
    -11.44337     -1.54910     -3.39726         0.004161      0.001391      0.000604
     -2.74625    -11.61301    -11.68876         0.001077     -0.003668     -0.003637
      3.38244    -11.59981    -11.68630        -0.001914     -0.000225     -0.000063
     -2.45091     -2.61356     -4.57167        -0.018285      0.005601     -0.005712
     -8.57960     -2.62676     -4.57412        -0.021108      0.010429     -0.005455
     -7.47844     -8.05243     -1.02287        -0.001037     -0.003480      0.006032
     -1.34976     -8.03923     -1.02042        -0.000618     -0.002582      0.002748
     -5.77138     -4.48539     -5.57939         0.009717     -0.008834     -0.003182
      0.35731     -4.47218     -5.57694         0.010548     -0.005304     -0.005888
     -6.63041     -7.26031     -4.48654        -0.000711     -0.006824      0.000291
     -0.50172     -7.24711     -4.48409         0.000175     -0.004136     -0.001158
     -2.50038     -5.77412     -6.84742         0.001818     -0.003371     -0.002004
     -8.62907     -5.78732     -6.84987         0.001212     -0.006938     -0.002936
     -5.96462     -7.04584     -7.84446        -0.002777      0.002809      0.003901
      0.16406     -7.03264     -7.84201        -0.001417      0.005758      0.004370
     -4.89755     -3.74722     -9.17630         0.092594      0.116627      0.034725
    -11.02624     -3.76042     -9.17875         0.000212      0.004223      0.001849
     -3.40627     -9.01011     -5.65436         0.000075     -0.003186      0.004622
      2.72242     -8.99690     -5.65191         0.006634     -0.001411     -0.001040
     -6.71334    -10.63056     -7.10036         0.000575     -0.003802      0.003474
     -0.58465    -10.61736     -7.09790         0.102823     -0.053006     -0.089217
     -4.25669     -9.44472     -2.50981         0.008653     -0.011935      0.000018
      1.87200     -9.43151     -2.50736         0.010526     -0.012089      0.001634
     -1.82306     -5.52992    -10.18411         0.000975     -0.004286     -0.003881
     -7.95175     -5.54312    -10.18656        -0.003260     -0.009596     -0.003179
     -2.72298     -8.31241     -9.13679         0.003534      0.006162     -0.002163
     -8.85167     -8.32561     -9.13924         0.000666      0.000685     -0.000812
     -4.71959     -6.82948    -11.45652         0.004228     -0.003451     -0.002306
      1.40909     -6.81628    -11.45407         0.003138     -0.002736     -0.001003
     -2.04376     -8.04739    -12.47633        -0.001934      0.003257      0.001977
     -8.17244     -8.06059    -12.47879        -0.003120      0.002761      0.002376
     -1.03521     -4.74904    -13.76249         0.003180      0.011208      0.003614
     -7.16390     -4.76225    -13.76494         0.002680      0.009098      0.002030
     -5.78889    -10.12678    -10.22651        -0.007360     -0.004282      0.003032
      0.33980    -10.11357    -10.22406         0.026428     -0.013211      0.014147
     -4.30034     -3.38010    -12.85706        -0.002114     -0.000205      0.000628
    -10.42903     -3.39330    -12.85951        -0.003453      0.000485      0.002243
     -2.07454     -2.34341     -8.18528         0.322269     -0.049902      0.075727
     -8.20322     -2.35661     -8.18773        -0.002627      0.001652     -0.003037
     -5.08490    -10.08797     -4.39298         0.002012      0.006606      0.008812
      1.04378    -10.07477     -4.39053        -0.020253      0.005186      0.005954
 -----------------------------------------------------------------------------------
    total drift:                               -0.004250      0.001491      0.003944
```

## Frequencies at the wave vectors that the supercell holds, in THz

(0.500, 0.500, 0.000): 1.11 1.24 1.29 1.35 1.36 1.42 1.44 1.53 1.58 1.62 1.66 1.69 1.72 1.77 1.87 1.90 1.94 1.99 2.01 2.08 2.13 2.16 2.19 2.23 2.25 2.34 2.38 2.40 3.08 3.26 3.28 3.38 3.52 3.73 4.04 4.13 4.26 4.30 4.33 4.36 4.55 4.70 4.71 4.76 4.84 5.24 5.30 5.36 5.50 5.70 5.74 5.79 5.82 6.37 6.38 6.50 6.55 6.56 6.58 6.62 6.70 7.71 7.72 8.07 8.69 9.09 9.12 9.78 9.79 10.03 10.05 11.08 11.74 12.26 12.44 12.47 12.51 12.66 12.71 13.00 13.02 15.39 15.45 17.24 17.34 17.59 17.74 17.84 17.88 17.97 18.05 18.44 18.65 18.73 18.94 19.11 19.17 20.75 20.81
